# A search for the whole electrode reaction for S1: Be3V3Cu2IO12

Its self-consistent runs, the preliminary ones and those for corrections included. Energies and band edges depend on the cutoff and k-points, and different programs and functionals share no zero
| Program | Functional | Cutoff (eV) | Cell | Å³/atom | k-points | Energy (eV) | Pressure (GPa) | Largest force (eV/Å) |
| --- | --- | --- | --- | --- | --- | --- | --- | --- |
| VASP | r2scan+rvv10 (spin) | 500 | Be2O2 | 6.847 | 24 | −32.26271 |  | 0.0221 |
| VASP | r2scan+rvv10 | 600 | Be2O2 | 6.851 | 21 | −32.26701 | −0.002 | 0.0005 |
| VASP | r2scan+rvv10 | 600 | Be2O2 | 6.851 | 64 | −32.26726 | −0.002 | 0.0002 |
| VASP | r2scan+rvv10 (spin) | 500 | Cu5I7 | 30.752 | 8 | −225.59330 |  | 0.0326 |
| VASP | r2scan+rvv10 | 600 | Cu5I7 | 29.377 | 11 | −225.70404 | 0.020 | 0.0040 |
| VASP | r2scan+rvv10 (spin) | 500 | Cu5I7 | 29.377 | 18 | −225.70570 |  | 0.0212 |
| VASP | r2scan+rvv10 | 500 | Cu5I7 | 29.377 | 18 | −225.70570 |  | 0.0212 |
| VASP | r2scan+rvv10 (spin) | 500 | Cu5I7 | 29.377 | 18 | −225.70570 |  | 0.0211 |
| VASP | r2scan+rvv10 (spin) | 500 | Cu5I7 | 29.377 | 26 | −225.70362 |  | 0.0224 |
| VASP | r2scan+rvv10 (spin) | 500 | Cu5I7 | 29.377 | 18 | −225.70570 |  | 0.0213 |
| VASP | r2scan+rvv10 | 600 | Cu5I7 | 29.377 | 50 | −225.67132 | −0.054 | 0.0171 |
| VASP | r2scan+rvv10 (spin) | 500 | V2Cu1O6 | 10.893 | 31 | −96.20524 |  | 0.5282 |
| VASP | r2scan+rvv10 (spin) | 600 | V2Cu1O6 | 10.672 | 31 | −96.25779 | 0.059 | 0.0121 |
| VASP | r2scan+rvv10 (spin) | 600 | V2Cu1O6 | 10.672 | 148 | −96.25689 | 0.232 | 0.0130 |
| VASP | r2scan+rvv10 | 500 | V2Cu1O6 | 10.672 | 58 | −95.91132 |  | 0.3568 |
| VASP | r2scan+rvv10 (spin) | 500 | V2Cu1O6 | 10.672 | 58 | −96.22369 |  | 0.0235 |
| VASP | r2scan+rvv10 (spin) | 500 | V4Cu2O12 | 10.672 | 30 | −192.45798 |  | 0.0434 |
| VASP | r2scan+rvv10 (spin) | 500 | V4Cu2O12 | 10.672 | 31 | −192.47181 |  | 0.0433 |
| VASP | r2scan+rvv10 (spin) | 500 | V2Cu1O6 | 10.672 | 61 | −96.22384 |  | 0.0229 |
| VASP | r2scan+rvv10 (spin) | 600 | V4Cu2O12 | 10.672 | 62 | −192.53384 | 0.183 | 0.0556 |
| VASP | r2scan+rvv10 (spin) | 500 | Be8V4 | 9.655 | 10 | −100.74866 |  | 0.0625 |
| VASP | r2scan+rvv10 (spin) | 600 | Be8V4 | 9.613 | 10 | −100.79530 | 0.108 | 0.0130 |
| VASP | r2scan+rvv10 | 500 | Be8V4 | 9.613 | 30 | −100.73245 |  | 0.0644 |
| VASP | r2scan+rvv10 (spin) | 500 | Be8V4 | 9.613 | 30 | −100.75862 |  | 0.0473 |
| VASP | r2scan+rvv10 (spin) | 500 | Be8V4 | 9.613 | 30 | −100.73245 |  | 0.0643 |
| VASP | r2scan+rvv10 (spin) | 500 | Be8V4 | 9.613 | 30 | −100.77327 |  | 0.0480 |
| VASP | r2scan+rvv10 (spin) | 500 | Be8V4 | 9.613 | 30 | −100.69391 |  | 0.1776 |
| VASP | r2scan+rvv10 (spin) | 500 | Be16V8 | 9.613 | 39 | −201.53653 |  | 0.0368 |
| VASP | r2scan+rvv10 (spin) | 500 | Be16V8 | 9.613 | 39 | −201.53576 |  | 0.0529 |
| VASP | r2scan+rvv10 (spin) | 600 | Be8V4 | 9.613 | 48 | −100.82973 | 0.722 | 0.0614 |
| VASP | r2scan+rvv10 (spin) | 500 | Cu7Li1 | 11.500 | 26 | −77.95691 |  | 0.1118 |
| VASP | r2scan+rvv10 | 600 | Cu7Li1 | 11.353 | 50 | −77.89188 | 0.127 | 0.0096 |
| VASP | r2scan+rvv10 (spin) | 500 | Cu7Li1 | 11.353 | 146 | −77.91965 |  | 0.0197 |
| VASP | r2scan+rvv10 | 500 | Cu7Li1 | 11.353 | 146 | −77.91965 |  | 0.0212 |
| VASP | r2scan+rvv10 | 600 | Cu7Li1 | 11.353 | 272 | −77.86854 | −0.117 | 0.0182 |
| VASP | r2scan+rvv10 (spin) | 500 | V9Cu1 | 13.094 | 16 | −152.61177 |  | 0.0622 |
| VASP | r2scan+rvv10 | 600 | V9Cu1 | 12.957 | 23 | −152.73146 | −0.039 | 0.0011 |
| VASP | r2scan+rvv10 (spin) | 500 | V9Cu1 | 12.957 | 56 | −152.58359 |  | 0.0308 |
| VASP | r2scan+rvv10 | 500 | V9Cu1 | 12.957 | 56 | −152.58359 |  | 0.0264 |
| VASP | r2scan+rvv10 (spin) | 500 | V9Cu1 | 12.957 | 56 | −152.58359 |  | 0.0297 |
| VASP | r2scan+rvv10 (spin) | 500 | V9Cu1 | 12.957 | 56 | −152.58359 |  | 0.0326 |
| VASP | r2scan+rvv10 (spin) | 500 | V9Cu1 | 12.957 | 56 | −152.58359 |  | 0.0325 |
| VASP | r2scan+rvv10 (spin) | 500 | V9Cu1 | 12.957 | 56 | −152.58359 |  | 0.0302 |
| VASP | r2scan+rvv10 | 600 | V9Cu1 | 12.957 | 98 | −152.67857 | 0.041 | 0.0412 |
| VASP | r2scan+rvv10 | 600 | V9Cu1 | 12.963 | 98 | −152.69076 | 0.015 | 0.0031 |
| VASP | r2scan+rvv10 (spin) | 500 | Li1I1 | 26.575 | 10 | −31.13830 |  | 0.0000 |
| VASP | r2scan+rvv10 | 600 | Li1I1 | 26.802 | 8 | −31.13117 | −0.007 | 0.0000 |
| VASP | r2scan+rvv10 | 600 | Li1I1 | 26.802 | 20 | −31.14551 | −0.154 | 0.0000 |
| VASP | r2scan+rvv10 (spin) | 500 | Li2O1 | 7.961 | 16 | −19.90133 |  | 0.0000 |
| VASP | r2scan+rvv10 | 600 | Li2O1 | 7.968 | 10 | −19.90801 | 0.002 | 0.0000 |
| VASP | r2scan+rvv10 | 600 | Li2O1 | 7.968 | 35 | −19.90823 | 0.003 | 0.0000 |
| VASP | r2scan+rvv10 (spin) | 500 | Cu1 | 11.454 | 20 | −10.59247 |  | 0.0000 |
| VASP | r2scan+rvv10 | 600 | Cu1 | 11.268 | 72 | −10.54406 | −0.087 | 0.0000 |
| VASP | r2scan+rvv10 (spin) | 500 | Cu1 | 11.268 | 120 | −10.55269 |  | 0.0000 |
| VASP | r2scan+rvv10 | 500 | Cu1 | 11.268 | 120 | −10.55269 |  | 0.0000 |
| VASP | r2scan+rvv10 | 600 | Cu1 | 11.268 | 286 | −10.54507 | 0.047 | 0.0000 |
| VASP | r2scan+rvv10 (spin) | 500 | V1 | 13.264 | 20 | −15.80041 |  | 0.0000 |
| VASP | r2scan+rvv10 | 600 | V1 | 13.171 | 56 | −15.80144 | 0.162 | 0.0000 |
| VASP | r2scan+rvv10 (spin) | 500 | V1 | 13.171 | 120 | −15.79178 |  | 0.0000 |
| VASP | r2scan+rvv10 | 500 | V1 | 13.171 | 120 | −15.79178 |  | 0.0000 |
| VASP | r2scan+rvv10 (spin) | 500 | V2 | 13.171 | 70 | −31.56998 |  | 0.0000 |
| VASP | r2scan+rvv10 | 500 | V1 | 13.171 | 125 | −15.78617 |  | 0.0000 |
| VASP | r2scan+rvv10 (spin) | 500 | V2 | 13.171 | 333 | −31.57490 |  | 0.0000 |
| VASP | r2scan+rvv10 | 500 | V1 | 13.171 | 145 | −15.78752 |  | 0.0000 |
| VASP | r2scan+rvv10 | 600 | V1 | 13.171 | 286 | −15.80211 | −0.009 | 0.0000 |
| VASP | r2scan+rvv10 (spin) | 500 | Cu2V3 | 12.562 | 14 | −68.39778 |  | 0.0456 |
| VASP | r2scan+rvv10 | 600 | Cu2V3 | 12.430 | 20 | −68.43705 | −0.014 | 0.0044 |
| VASP | r2scan+rvv10 (spin) | 500 | Cu2V3 | 12.430 | 60 | −68.40823 |  | 0.0631 |
| VASP | r2scan+rvv10 | 500 | Cu2V3 | 12.430 | 60 | −68.40822 |  | 0.0671 |
| VASP | r2scan+rvv10 (spin) | 500 | Cu2V3 | 12.430 | 60 | −68.40823 |  | 0.0642 |
| VASP | r2scan+rvv10 (spin) | 500 | Cu4V6 | 12.430 | 62 | −136.82995 |  | 0.0770 |
| VASP | r2scan+rvv10 | 500 | Cu2V3 | 12.430 | 65 | −68.41148 |  | 0.0750 |
| VASP | r2scan+rvv10 (spin) | 500 | Cu2V3 | 12.430 | 60 | −68.40823 |  | 0.0648 |
| VASP | r2scan+rvv10 | 600 | Cu2V3 | 12.430 | 87 | −68.43450 | 0.002 | 0.0864 |
| VASP | r2scan+rvv10 (spin) | 500 | Li16O8 | 7.962 | 12 | −159.20865 |  | 0.0279 |
| VASP | r2scan+rvv10 | 600 | Li16O8 | 7.965 | 8 | −159.26018 | −0.021 | 0.0316 |
| VASP | r2scan+rvv10 | 600 | Li16O8 | 7.965 | 27 | −159.26097 | −0.023 | 0.0314 |
| VASP | r2scan+rvv10 (spin) | 500 | Li4Be2O4 | 7.728 | 12 | −72.11265 |  | 0.0551 |
| VASP | r2scan+rvv10 | 600 | Li4Be2O4 | 7.703 | 12 | −72.13195 | 0.005 | 0.0066 |
| VASP | r2scan+rvv10 | 600 | Li4Be2O4 | 7.703 | 30 | −72.13214 | 0.010 | 0.0063 |
